# Searches of neighbouring compositions: Mg5Zn8Sn5O4F28

DFT here is VASP in r²SCAN+rVV10. “The potential” is a learned interatomic potential.

MgZn2SnOF6, as DFT relaxed it:
P1; a 4.727, b 5.527, c 10.530, α 78.2, β 89.7, γ 90.0
Mg 0.589 0.830 0.565
Mg 0.092 0.920 0.811
Zn 0.066 0.756 0.316
Zn 0.627 0.255 0.316
Zn 0.095 0.328 0.565
Zn 0.581 0.419 0.812
Sn 0.110 0.345 0.108
Sn 0.579 0.843 0.111
O 0.851 0.046 0.216
O 0.840 0.547 0.215
F 0.293 0.007 0.639
F 0.876 0.642 0.487
F 0.793 0.747 0.731
F 0.799 0.136 0.489
F 0.301 0.420 0.383
F 0.395 0.517 0.631
F 0.386 0.919 0.390
F 0.892 0.239 0.736
F 0.291 0.617 0.883
F 0.375 0.112 0.885
F 0.776 0.378 0.985
F 0.895 0.879 0.978
Mg has 6 F at 1.94–2.05 Å; Zn has 5 or 6 O/F at 1.97–2.18 Å; Sn has 3 O/F at 2.02–2.18 Å.

The relaxation of MgZn2SnOF6 on the coarser k-mesh, printed by the script:
step   energy/eV  volume/Å³  force/(eV/Å)  pressure/GPa  cycles
   1  -195.60649    270.032        0.4524         0.544      12
   2  -195.62755    269.323        0.0293        -0.038      13

VASP's OSZICAR for MgZn2SnOF6, on the final 5×4×3 k-mesh:
       N       E                     dE             d eps       ncg     rms          rms(c)
DAV:   1    -0.195631119073E+03   -0.19563E+03   -0.37305E+00 14020   0.331E+01    0.172E+00
DAV:   2    -0.195625596418E+03    0.55227E-02   -0.42522E-01 14004   0.107E+01    0.103E+00
DAV:   3    -0.195627682712E+03   -0.20863E-02   -0.13820E-01 12068   0.885E+00    0.524E-01
DAV:   4    -0.195629000051E+03   -0.13173E-02   -0.25769E-02 11460   0.427E+00    0.365E-01
DAV:   5    -0.195630327896E+03   -0.13278E-02   -0.23892E-02 13220   0.226E+00    0.100E-01
DAV:   6    -0.195630353726E+03   -0.25830E-04   -0.33282E-03 12700   0.176E+00    0.493E-02
DAV:   7    -0.195630454385E+03   -0.10066E-03   -0.15476E-03 12340   0.550E-01    0.363E-02
DAV:   8    -0.195630372318E+03    0.82067E-04   -0.17067E-04 12964   0.182E-01    0.983E-03
DAV:   9    -0.195630406289E+03   -0.33971E-04   -0.66723E-06  5996   0.978E-02    0.558E-03
DAV:  10    -0.195630373531E+03    0.32758E-04   -0.46825E-06  5628   0.525E-02    0.276E-03
DAV:  11    -0.195630377872E+03   -0.43412E-05   -0.50915E-06  5308   0.593E-02
   1 F= -.19563038E+03 E0= -.19563038E+03  d E =-.879325E-11

Mg3Zn4Sn3O2F16, as DFT relaxed it:
P1; a 7.176, b 7.842, c 7.867, α 60.3, β 80.5, γ 75.7
Mg 0.497 0.730 0.866
Mg 0.463 0.310 0.022
Mg 0.472 0.162 0.734
Zn 0.437 0.026 0.441
Zn 0.467 0.599 0.568
Zn 0.764 0.824 0.133
Zn 0.174 0.748 0.141
Sn 0.941 0.251 0.174
Sn 0.033 0.801 0.652
Sn 0.972 0.304 0.597
O 0.975 0.119 0.474
O 0.325 0.804 0.645
F 0.621 0.203 0.246
F 0.634 0.363 0.554
F 0.662 0.661 0.068
F 0.333 0.940 0.929
F 0.325 0.370 0.796
F 0.287 0.139 0.201
F 0.623 0.499 0.828
F 0.619 0.954 0.671
F 0.628 0.802 0.378
F 0.301 0.235 0.528
F 0.325 0.546 0.055
F 0.273 0.663 0.386
F 0.962 0.954 0.195
F 0.988 0.854 0.916
F 0.970 0.556 0.298
F 0.623 0.097 0.955
Mg has 6 O/F at 1.92–2.06 Å; Zn has 6 O/F at 1.90–2.19 Å; Sn has 3 or 4 O/F at 2.09–2.40 Å.

The relaxation of Mg3Zn4Sn3O2F16 on the coarser k-mesh, printed by the script:
step   energy/eV  volume/Å³  force/(eV/Å)  pressure/GPa  cycles
   1  -253.20296     375.43        0.2896         0.338      12
   2  -253.20437    367.971        0.3217         1.339      14
   3   -253.2269    371.733         0.052        -0.043      13
   4  -253.22709    373.123        0.0441        -0.201      17
   5     -253.23    372.286        0.0399        -0.012      14

VASP's OSZICAR for Mg3Zn4Sn3O2F16, on the final 4×4×4 k-mesh:
       N       E                     dE             d eps       ncg     rms          rms(c)
DAV:   1    -0.253272438390E+03   -0.25327E+03   -0.48083E+00 20728   0.248E+01    0.217E+00
DAV:   2    -0.253225184341E+03    0.47254E-01   -0.53416E-01 20544   0.119E+01    0.105E+00
DAV:   3    -0.253228214077E+03   -0.30297E-02   -0.12662E-01 16464   0.797E+00    0.523E-01
DAV:   4    -0.253232323294E+03   -0.41092E-02   -0.35617E-02 16144   0.484E+00    0.357E-01
DAV:   5    -0.253236763258E+03   -0.44400E-02   -0.51247E-02 19312   0.316E+00    0.232E-01
DAV:   6    -0.253237739456E+03   -0.97620E-03   -0.17212E-02 20608   0.158E+00    0.111E-01
DAV:   7    -0.253237563871E+03    0.17558E-03   -0.20972E-03 20736   0.588E-01    0.490E-02
DAV:   8    -0.253237562796E+03    0.10750E-05   -0.39755E-04 15440   0.395E-01    0.187E-02
DAV:   9    -0.253237573363E+03   -0.10567E-04   -0.11714E-04 12592   0.253E-01    0.659E-03
DAV:  10    -0.253237546224E+03    0.27138E-04   -0.11754E-04 13920   0.118E-01    0.422E-03
DAV:  11    -0.253237530325E+03    0.15899E-04   -0.10381E-05  8592   0.663E-02    0.230E-03
DAV:  12    -0.253237525963E+03    0.43620E-05   -0.58286E-06  7864   0.500E-02
   1 F= -.25323753E+03 E0= -.25323753E+03  d E =-.360694E-12

Mg2Zn4Sn3O2F14, as DFT relaxed it:
P1; a 5.166, b 7.823, c 8.440, α 100.8, β 90.7, γ 105.1
Mg 0.024 0.581 0.859
Mg 0.628 0.792 0.142
Zn 0.468 0.492 0.542
Zn 0.651 0.916 0.813
Zn 0.337 0.109 0.216
Zn 0.404 0.248 0.845
Sn 0.153 0.885 0.550
Sn 0.790 0.183 0.514
Sn 0.957 0.420 0.200
O 0.504 0.276 0.406
O 0.521 0.077 0.683
F 0.679 0.744 0.606
F 0.238 0.766 0.758
F 0.525 0.983 0.036
F 0.757 0.724 0.926
F 0.322 0.283 0.069
F 0.738 0.615 0.240
F 0.285 0.435 0.756
F 0.501 0.924 0.333
F 0.233 0.630 0.075
F 0.797 0.379 0.944
F 0.204 0.585 0.434
F 0.800 0.453 0.663
F 0.980 0.965 0.196
F 0.029 0.054 0.797
Mg has 6 F at 1.92–2.11 Å; Zn has 4 to 6 O/F at 1.88–2.15 Å; Sn has 3 to 5 O/F at 2.08–2.50 Å.

The relaxation of Mg2Zn4Sn3O2F14 on the coarser k-mesh, printed by the script:
step   energy/eV  volume/Å³  force/(eV/Å)  pressure/GPa  cycles
   1  -231.96595    326.336        0.3814         0.329      13
   2  -231.96418    319.852        0.4108         1.628      17
   3  -231.99784    323.023         0.051        -0.018      14
   4  -232.00075    322.805        0.0193         0.051      13

VASP's OSZICAR for Mg2Zn4Sn3O2F14, on the final 5×3×3 k-mesh:
       N       E                     dE             d eps       ncg     rms          rms(c)
DAV:   1    -0.232237183228E+03   -0.23224E+03   -0.55138E+00 12024   0.283E+01    0.331E+00
DAV:   2    -0.231978505347E+03    0.25868E+00   -0.80520E-01 10200   0.239E+01    0.120E+00
DAV:   3    -0.231970847001E+03    0.76583E-02   -0.30270E-01  9216   0.162E+01    0.604E-01
DAV:   4    -0.231984927713E+03   -0.14081E-01   -0.18256E-01  9744   0.930E+00    0.535E-01
DAV:   5    -0.232001496974E+03   -0.16569E-01   -0.18529E-01 12048   0.445E+00    0.467E-01
DAV:   6    -0.232002671380E+03   -0.11744E-02   -0.29377E-02 11856   0.316E+00    0.288E-01
DAV:   7    -0.232001287223E+03    0.13842E-02   -0.49034E-03  9680   0.163E+00    0.170E-01
DAV:   8    -0.232001021796E+03    0.26543E-03   -0.68990E-03  9720   0.149E+00    0.816E-02
DAV:   9    -0.232001228347E+03   -0.20655E-03   -0.28332E-03 11104   0.645E-01    0.959E-02
DAV:  10    -0.232001066315E+03    0.16203E-03   -0.46248E-04 11088   0.303E-01    0.416E-02
DAV:  11    -0.232000925668E+03    0.14065E-03   -0.35054E-04 10960   0.265E-01    0.176E-02
DAV:  12    -0.232000904412E+03    0.21257E-04   -0.41139E-05  6304   0.153E-01    0.955E-03
DAV:  13    -0.232000898981E+03    0.54309E-05   -0.24618E-05  5272   0.700E-02
   1 F= -.23200090E+03 E0= -.23200090E+03  d E =-.418406E-16

Mg3Zn4Sn2O2F14, as DFT relaxed it:
P-1; a 5.912, b 6.536, c 9.216, α 71.0, β 72.5, γ 66.5
Mg 2i 0.950 0.296 0.650
Mg 1e 0.500 0.500 0.000
Zn 2i 0.277 0.581 0.657
Zn 2i 0.612 0.964 0.648
Sn 2i 0.118 0.219 0.009
O 2i 0.794 0.467 0.115
F 2i 0.361 0.590 0.411
F 2i 0.098 0.001 0.310
F 2i 0.275 0.230 0.694
F 2i 0.070 0.349 0.413
F 2i 0.438 0.219 0.135
F 2i 0.379 0.865 0.578
F 2i 0.205 0.662 0.139
Mg has 6 O/F at 1.87–2.21 Å; Zn has 6 O/F at 1.95–2.25 Å; Sn has 3 O/F at 2.16–2.41 Å.

The relaxation of Mg3Zn4Sn2O2F14 on the coarser k-mesh, printed by the script:
step   energy/eV  volume/Å³  force/(eV/Å)  pressure/GPa  cycles
   1  -215.84042    312.745        0.3342         0.261      10
   2   -215.8638    307.332        0.3434         1.013      14
   3  -215.90299    303.789        0.1657          0.76      13
   4  -215.92701    301.323        0.1881         0.433      14
   5  -215.93293    303.321        0.1427        -0.426      14
   6  -215.94015    302.436        0.0854         -0.02      12
   7  -215.94102    303.341        0.0473        -0.152      14
   8  -215.94155    302.353        0.0497         0.151      11
   9  -215.94263    302.698        0.0174        -0.102      15

VASP's OSZICAR for Mg3Zn4Sn2O2F14, on the final 5×4×3 k-mesh:
       N       E                     dE             d eps       ncg     rms          rms(c)
DAV:   1    -0.216027747718E+03   -0.21603E+03   -0.46003E+00 15168   0.208E+01    0.222E+00
DAV:   2    -0.215921802337E+03    0.10595E+00   -0.44166E-01 11976   0.184E+01    0.863E-01
DAV:   3    -0.215938691163E+03   -0.16889E-01   -0.25079E-01 15624   0.569E+00    0.600E-01
DAV:   4    -0.215939596523E+03   -0.90536E-03   -0.15921E-02 15520   0.144E+00    0.466E-01
DAV:   5    -0.215940243537E+03   -0.64701E-03   -0.15253E-02 15544   0.174E+00    0.150E-01
DAV:   6    -0.215939631210E+03    0.61233E-03   -0.21099E-03 14024   0.875E-01    0.627E-02
DAV:   7    -0.215939687085E+03   -0.55875E-04   -0.81862E-04 13664   0.528E-01    0.253E-02
DAV:   8    -0.215939690827E+03   -0.37419E-05   -0.29281E-04 11248   0.308E-01    0.206E-02
DAV:   9    -0.215939647472E+03    0.43355E-04   -0.16541E-04 12888   0.138E-01    0.730E-03
DAV:  10    -0.215939612159E+03    0.35313E-04   -0.21278E-05  7912   0.643E-02    0.644E-03
DAV:  11    -0.215939606549E+03    0.56099E-05   -0.47023E-06  5944   0.456E-02
   1 F= -.21593961E+03 E0= -.21593961E+03  d E =-.959046E-21

The lowest states of the two searches for MgZn2SnOF6, in the potential:
group  atoms  Å³/atom  meV/atom
P1        22    12.27       0.0
P1        22    12.28       0.1
P1        22    12.21       1.4
P1        22    12.21       1.5
P1        22    12.04       6.2
P1        22    12.09       6.8
Ima2      22    12.65      12.3
P1        22    12.65      18.7
P1        44    12.37      30.7
P1        44    12.36      31.2
P1        44    12.39      31.3
P1        22    12.92      31.9

The lowest of them:
P1; a 4.736, b 5.521, c 10.537, α 78.5, β 89.7, γ 90.0
Mg 0.588 0.829 0.566
Mg 0.093 0.921 0.811
Zn 0.062 0.756 0.319
Zn 0.629 0.255 0.318
Zn 0.096 0.328 0.566
Zn 0.582 0.420 0.812
Sn 0.103 0.344 0.108
Sn 0.585 0.842 0.111
O 0.850 0.046 0.216
O 0.839 0.548 0.216
F 0.290 0.006 0.637
F 0.878 0.641 0.488
F 0.793 0.747 0.731
F 0.798 0.135 0.490
F 0.296 0.417 0.382
F 0.397 0.515 0.630
F 0.390 0.915 0.388
F 0.892 0.239 0.736
F 0.294 0.621 0.881
F 0.375 0.116 0.882
F 0.775 0.379 0.985
F 0.900 0.880 0.980
Mg has 6 F at 1.93–2.07 Å; Zn has 5 or 6 O/F at 1.96–2.19 Å; Sn has 3 O/F at 2.01–2.16 Å.

The lowest states of the two searches for Mg3Zn4Sn3O2F16, in the potential:
group  atoms  Å³/atom  meV/atom
P1        28    13.41       0.0
P1        56    13.41       0.5
P1        28    13.42       0.6
P1        28    13.42       1.0
P1        28    13.41       1.7
P1        56    13.39       2.3
P1        28    13.75       8.3
P1        28    13.56       8.6
P1        28    13.95      11.9
P1        28    13.95      12.2
P1        28    13.96      12.2
P1        28    13.03      14.9

The lowest of them:
P1; a 7.208, b 7.856, c 7.883, α 60.4, β 80.3, γ 75.6
Mg 0.498 0.730 0.864
Mg 0.465 0.311 0.021
Mg 0.472 0.161 0.736
Zn 0.437 0.027 0.440
Zn 0.465 0.598 0.566
Zn 0.764 0.825 0.132
Zn 0.176 0.747 0.142
Sn 0.941 0.244 0.178
Sn 0.035 0.802 0.657
Sn 0.972 0.308 0.592
O 0.975 0.119 0.476
O 0.324 0.804 0.643
F 0.621 0.202 0.245
F 0.632 0.362 0.558
F 0.666 0.666 0.060
F 0.335 0.938 0.931
F 0.326 0.370 0.797
F 0.288 0.145 0.203
F 0.621 0.501 0.825
F 0.614 0.956 0.667
F 0.622 0.802 0.375
F 0.300 0.231 0.533
F 0.328 0.548 0.054
F 0.274 0.659 0.386
F 0.962 0.950 0.199
F 0.990 0.855 0.919
F 0.970 0.557 0.296
F 0.622 0.096 0.957
Mg has 6 O/F at 1.92–2.08 Å; Zn has 6 O/F at 1.89–2.20 Å; Sn has 3 O/F at 2.07–2.34 Å.

The lowest states of the two searches for Mg2Zn4Sn3O2F14, in the potential:
group  atoms  Å³/atom  meV/atom
P1        25    13.05       0.0
P1        25    13.87       4.3
P1        50    13.58       5.0
P1        25    13.62       5.1
P1        25    13.54       5.3
P1        25    13.66       5.7
P1        50    13.51       5.9
P1        50    12.99       6.6
P1        25    13.58       6.7
P1        50    13.77       8.3
P1        50    13.70       8.8
P1        50    13.05      10.3

The lowest of them:
P1; a 5.194, b 7.854, c 8.470, α 101.0, β 90.8, γ 105.3
Mg 0.022 0.581 0.858
Mg 0.634 0.795 0.143
Zn 0.468 0.492 0.543
Zn 0.652 0.916 0.812
Zn 0.340 0.105 0.214
Zn 0.401 0.250 0.846
Sn 0.155 0.885 0.555
Sn 0.783 0.184 0.516
Sn 0.959 0.425 0.198
O 0.505 0.275 0.406
O 0.517 0.077 0.684
F 0.675 0.744 0.608
F 0.239 0.766 0.759
F 0.530 0.982 0.035
F 0.764 0.729 0.927
F 0.321 0.275 0.068
F 0.747 0.619 0.238
F 0.283 0.433 0.754
F 0.495 0.924 0.329
F 0.234 0.627 0.073
F 0.792 0.383 0.944
F 0.203 0.578 0.434
F 0.798 0.453 0.664
F 0.980 0.971 0.203
F 0.027 0.053 0.792
Mg has 6 F at 1.92–2.15 Å; Zn has 5 or 6 O/F at 1.88–2.18 Å; Sn has 3 or 4 O/F at 2.06–2.51 Å.

The lowest states of the two searches for Mg3Zn4Sn2O2F14, in the potential:
group  atoms  Å³/atom  meV/atom
P-1       25    12.51       0.0
P-1       25    12.36       0.1
P1        25    12.18       2.2
P1        50    12.21       4.7
P1        50    12.20       4.9
P1        25    12.21       9.6
P1        25    12.48      11.1
P1        25    12.49      14.0
P1        25    12.44      15.3
P1        50    12.50      16.0
P1        25    12.48      16.8
P1        50    12.51      18.6

The lowest of them:
P-1; a 5.863, b 6.633, c 9.232, α 70.8, β 73.6, γ 70.0
Mg 2i 0.933 0.307 0.650
Mg 1e 0.500 0.500 0.000
Zn 2i 0.278 0.581 0.660
Zn 2i 0.577 0.995 0.656
Sn 2i 0.094 0.230 0.013
O 2i 0.796 0.472 0.112
F 2i 0.386 0.592 0.395
F 2i 0.113 0.985 0.319
F 2i 0.255 0.218 0.704
F 2i 0.030 0.373 0.413
F 2i 0.442 0.221 0.138
F 2i 0.388 0.857 0.576
F 2i 0.210 0.657 0.135
Mg has 6 O/F at 1.88–2.19 Å; Zn has 4 or 5 O/F at 1.93–2.05 Å; Sn has 3 O/F at 2.15–2.33 Å.

The lowest states of the two searches for Mg3Zn5Sn3O2F18, in the potential:
group  atoms  Å³/atom  meV/atom
P1        62    13.46       0.0
P1        62    13.39       1.8
P1        62    13.44       2.8
P1        62    13.56       3.2
P1        62    13.82       5.0
P1        62    14.69       5.1
P1        62    13.74       5.2
P1        62    14.07       8.6
P1        62    14.05       8.8
P1        62    14.72       9.2
P1        62    13.96      10.1
P1        62    14.04      10.9

The lowest of them:
P1; a 7.377, b 8.062, c 14.706, α 100.9, β 98.6, γ 98.7
Mg 0.590 0.074 0.631
Mg 0.087 0.531 0.226
Mg 0.386 0.403 0.703
Mg 0.597 0.555 0.231
Mg 0.170 0.120 0.838
Mg 0.277 0.184 0.274
Zn 0.994 0.447 0.745
Zn 0.118 0.953 0.623
Zn 0.953 0.157 0.043
Zn 0.719 0.264 0.864
Zn 0.961 0.869 0.404
Zn 0.784 0.282 0.314
Zn 0.237 0.739 0.898
Zn 0.302 0.781 0.132
Zn 0.902 0.250 0.534
Zn 0.900 0.929 0.181
Sn 0.476 0.934 0.385
Sn 0.723 0.787 0.762
Sn 0.161 0.569 0.482
Sn 0.617 0.631 0.007
Sn 0.489 0.160 0.030
Sn 0.718 0.601 0.516
O 0.728 0.216 0.984
O 0.983 0.749 0.520
O 0.377 0.728 0.016
O 0.885 0.403 0.448
F 0.481 0.265 0.610
F 0.356 0.630 0.226
F 0.271 0.535 0.802
F 0.516 0.342 0.273
F 0.104 0.689 0.354
F 0.620 0.420 0.796
F 0.799 0.899 0.042
F 0.129 0.419 0.625
F 0.381 0.278 0.921
F 0.714 0.718 0.353
F 0.238 0.184 0.722
F 0.677 0.745 0.167
F 0.615 0.064 0.762
F 0.405 0.175 0.397
F 0.841 0.582 0.662
F 0.086 0.384 0.109
F 0.396 0.979 0.234
F 0.713 0.862 0.629
F 0.140 0.363 0.303
F 0.981 0.640 0.849
F 0.066 0.052 0.942
F 0.052 0.073 0.512
F 0.120 0.080 0.149
F 0.676 0.058 0.511
F 0.340 0.946 0.866
F 0.727 0.050 0.350
F 0.843 0.236 0.660
F 0.050 0.728 0.159
F 0.789 0.139 0.193
F 0.353 0.916 0.589
F 0.831 0.474 0.240
F 0.983 0.286 0.836
F 0.030 0.922 0.739
F 0.054 0.995 0.311
F 0.525 0.439 0.098
F 0.484 0.622 0.676
Mg has 6 F at 1.88–2.27 Å; Zn has 4 to 6 O/F at 1.86–2.14 Å; Sn has 3 to 5 O/F at 2.00–2.48 Å.

The lowest states of the two searches for Mg2Zn3Sn2O2F10, in the potential:
group  atoms  Å³/atom  meV/atom
P1        19    12.84       0.0
P1        38    13.60       1.7
P-1       19    13.62       2.4
P-1       19    13.63       2.4
P1        19    12.94       2.8
P1        19    12.81       4.0
P1        38    12.83       4.5
P1        19    13.11       6.3
P1        19    13.43       6.7
P1        38    12.83       7.3
P1        38    12.87       7.6
P1        19    14.52       9.5

The lowest of them:
P1; a 5.094, b 6.622, c 7.871, α 95.6, β 90.0, γ 112.4
Mg 0.772 0.982 0.630
Mg 0.351 0.118 0.444
Zn 0.625 0.659 0.314
Zn 0.023 0.532 0.535
Zn 0.074 0.846 0.005
Sn 0.814 0.305 0.152
Sn 0.457 0.488 0.865
O 0.676 0.395 0.384
O 0.760 0.600 0.086
F 0.084 0.246 0.549
F 0.959 0.997 0.843
F 0.413 0.789 0.966
F 0.010 0.838 0.491
F 0.203 0.534 0.284
F 0.449 0.680 0.624
F 0.527 0.136 0.669
F 0.217 0.070 0.202
F 0.600 0.943 0.383
F 0.878 0.574 0.764
Mg has 6 O/F at 1.90–2.08 Å; Zn has 4 or 6 O/F at 1.91–2.18 Å; Sn has 3 or 4 O/F at 2.07–2.39 Å.
